# Thermodynamic integration for Ba: BaReMo5

Its self-consistent runs, the preliminary ones and those for corrections included. Energies and band edges depend on the cutoff and k-points, and different programs and functionals share no zero
| Program | Functional | Cutoff (eV) | Cell | Å³/atom | k-points | Energy (eV) | Pressure (GPa) | Largest force (eV/Å) |
| --- | --- | --- | --- | --- | --- | --- | --- | --- |
| VASP | r2scan+rvv10 | 600 | Ba1 | 63.556 | 35 | −27.35158 | −0.052 | 0.0000 |
| VASP | r2scan+rvv10 | 600 | Ba27 | 82.077 | 14 | −727.13333 | −0.699 | 1.2691 |
| VASP | r2scan+rvv10 | 600 | Ba28 | 62.543 | 10 | −764.77745 | 0.143 | 0.6083 |
| VASP | r2scan+rvv10 | 600 | Ba30 | 75.780 | 7 | −807.97218 | −0.494 | 0.8866 |
| VASP | r2scan+rvv10 | 600 | Ba24 | 69.746 | 10 | −652.67552 | −0.500 | 1.1429 |
| VASP | r2scan+rvv10 | 600 | Ba27 | 74.551 | 14 | −729.67071 | −0.615 | 0.9908 |
| VASP | r2scan+rvv10 | 600 | Ba28 | 68.712 | 10 | −762.48111 | −0.430 | 0.8725 |
| VASP | r2scan+rvv10 | 600 | Ba30 | 69.994 | 7 | −814.64056 | −0.473 | 1.2352 |
| VASP | r2scan+rvv10 | 600 | Ba24 | 65.972 | 10 | −654.00804 | −0.219 | 0.9449 |
| VASP | r2scan+rvv10 | 600 | Ba27 | 71.776 | 14 | −733.47905 | −0.610 | 0.8639 |
| VASP | r2scan+rvv10 | 600 | Ba28 | 68.061 | 10 | −763.69938 | −0.409 | 0.6130 |
| VASP | r2scan+rvv10 | 600 | Ba30 | 64.393 | 7 | −819.76362 | −0.126 | 0.4609 |
| VASP | r2scan+rvv10 | 600 | Ba24 | 64.210 | 10 | −654.33214 | 0.027 | 0.8612 |
| VASP | r2scan+rvv10 | 600 | Ba27 | 63.801 | 14 | −737.08829 | −0.012 | 0.6560 |
| VASP | r2scan+rvv10 | 600 | Ba28 | 79.982 | 10 | −753.14142 | −0.783 | 1.1080 |
| VASP | r2scan+rvv10 | 600 | Ba30 | 68.992 | 7 | −817.96944 | −0.535 | 0.7520 |
| VASP | r2scan+rvv10 | 600 | Ba24 | 76.947 | 10 | −647.83341 | −0.774 | 1.1471 |
| VASP | r2scan+rvv10 | 600 | Ba27 | 73.661 | 14 | −728.52475 | −0.512 | 1.3124 |
| VASP | r2scan+rvv10 | 600 | Ba28 | 82.344 | 10 | −755.00716 | −1.025 | 0.8652 |
